# Carrier masses: La2Cr5O18, polymorph S5

The nominal charges in La2Cr5O18 are La +3, Cr +6 and O -2.

Band edges (VASP, r²SCAN without spin–orbit coupling; interpolated by BoltzTraP2)
| State | Share that it stands for at 300 K | k-points | Valence top (eV) | Conduction bottom (eV) | Gap (eV) | Fit's miss at held-out points (meV) |
| --- | --- | --- | --- | --- | --- | --- |
| S5 | 1.00 | 112 | 0.940 | 3.453 | 2.513 | 0.7 |

Effective masses at 300 K and a net doping of 10¹⁷ per cm³, in mₑ (BoltzTraP2; the conductivity mass is the harmonic mean of three perpendicular axes; k and [u v w], a lattice direction within 8°, refer to the cell that was run, which may be oblique and unlike the conventional one, and directions in round brackets are Cartesian in its frame; ± is the largest change with a tenth of the k-points left out)
| State | Carriers | Edge's character in the run that relaxed the cell | Edge at k | Valleys there, with spin | Band's width (eV) | Conductivity mass | Lightest | Heaviest | Density-of-states mass |
| --- | --- | --- | --- | --- | --- | --- | --- | --- | --- |
| S5 | holes | O p 96% | (0, 0.5, 0) | 2 | 0.03 | over 30 | over 30 along (0.15, 0.44, 0.88) | over 30 along [2 −1 0] | flat |
| S5 | electrons | Cr d 71%, O p 24% | (0.5, 0.167, −0.167), in a valley that is flat to 5 meV as far as (0, 0, 0.5) | 2 | 0.09 | 17.4 ± 0.1 | 9.5 along (−0.11, 0.93, −0.34) | over 30 along (0.93, −0.02, −0.36) | 13 |

The undoped crystal, with the gap for atoms at rest widened by 2.21 eV, as the dielectric-dependent hybrid of r²SCAN widens it
| State | T (K) | Gap (eV) | N_c (per cm³) | N_v (per cm³) | Carriers of each kind (per cm³) |
| --- | --- | --- | --- | --- | --- |
| S5 | 300 | 4.72 | 1.2×10²¹ | 2.1×10²¹ | 3.4×10⁻¹⁹ |
| S5 | 600 | 4.72 | 2.4×10²¹ | 3.6×10²¹ | 43 |
| S5 | 900 | 4.72 | 3.8×10²¹ | 4.9×10²¹ | 2.6×10⁸ |

No mobility from the Boltzmann equation
For holes: The holes' conductivity mass is over 3 electron masses, so they would go only about an atomic spacing between collisions, and band transport doesn't describe them.
For electrons: The electrons' conductivity mass is over 3 electron masses, so they would go only about an atomic spacing between collisions, and band transport doesn't describe them.

Wall time and hardware
VASP, r²SCAN, the density and the bands at 112 k-points, with their fit; 50 atoms; 17842 s on 16 CPUs (AMD EPYC)
BoltzTraP2, four fits of the bands with their transport sums; 50 atoms; 35 s on 4 CPUs (AMD EPYC)
BoltzTraP2, one fit with the sums for the Hall factor; 50 atoms; 27 s on 16 CPUs (AMD EPYC)
